# Carrier masses: BaSrHgPbO4, polymorph S6

The nominal charges in BaSrHgPbO4 are Ba +2, Sr +2, Hg +2, Pb +2 and O -2.

Band edges (VASP, r²SCAN without spin–orbit coupling; interpolated by BoltzTraP2)
| State | Share that it stands for at 300 K | k-points | Valence top (eV) | Conduction bottom (eV) | Gap (eV) | Fit's miss at held-out points (meV) |
| --- | --- | --- | --- | --- | --- | --- |
| S6 | 1.00 | 59 | 2.820 | 5.506 | 2.686 | 2.3 |

Effective masses at 300 K and a net doping of 10¹⁷ per cm³, in mₑ (BoltzTraP2; the conductivity mass is the harmonic mean of three perpendicular axes; k and [u v w], a lattice direction within 8°, refer to the cell that was run, which may be oblique and unlike the conventional one, and directions in round brackets are Cartesian in its frame; ± is the largest change with a tenth of the k-points left out)
| State | Carriers | Edge's character in the run that relaxed the cell | Edge at k | Valleys there, with spin | Band's width (eV) | Conductivity mass | Lightest | Heaviest | Density-of-states mass |
| --- | --- | --- | --- | --- | --- | --- | --- | --- | --- |
| S6 | holes | O p 69%, Pb s 14%, Pb p 12% | (0, 0, 0) | 2 | 0.10 | 11.3 ± 0.9 | 7.6 along (−0.06, −0.52, 0.85) | over 30 along [1 2 1] | 6.6 |
| S6 | electrons | O p 31%, Pb p 27%, Hg d 14% | (0.117, −0.417, 0.056) | 4 | 0.25 | 3.05 ± 0.25 | 2.3 along (−0.13, 0.31, 0.94) | 4.0 along (0.98, 0.18, 0.07) | 3.4 |

The undoped crystal, with the gap for atoms at rest widened by 1.37 eV, as the dielectric-dependent hybrid of r²SCAN widens it
| State | T (K) | Gap (eV) | N_c (per cm³) | N_v (per cm³) | Carriers of each kind (per cm³) |
| --- | --- | --- | --- | --- | --- |
| S6 | 300 | 4.06 | 1.6×10²⁰ | 4.3×10²⁰ | 2.1×10⁻¹⁴ |
| S6 | 600 | 4.06 | 5.0×10²⁰ | 1.2×10²¹ | 6800 |
| S6 | 900 | 4.06 | 9.1×10²⁰ | 1.8×10²¹ | 5.6×10⁹ |

No mobility from the Boltzmann equation
For holes: The holes' conductivity mass is over 3 electron masses, so they would go only about an atomic spacing between collisions, and band transport doesn't describe them.
For electrons: The electrons' conductivity mass is over 3 electron masses, so they would go only about an atomic spacing between collisions, and band transport doesn't describe them.

Wall time and hardware
VASP, r²SCAN, the density and the bands at 59 k-points, with their fit; 64 atoms; 11598 s on 60 CPUs (Intel Xeon)
BoltzTraP2, four fits of the bands with their transport sums; 64 atoms; 35 s on 4 CPUs (Intel Xeon)
BoltzTraP2, one fit with the sums for the Hall factor; 64 atoms; 18 s on 16 CPUs (AMD EPYC)
